# Carrier masses: K2Na2Ca10Ag3HgCl28, polymorph S56

The nominal charges in K2Na2Ca10Ag3HgCl28 are K +1, Na +1, Ca +2, Ag +1, Hg +1 and Cl -1.

Band edges (VASP, r²SCAN without spin–orbit coupling; interpolated by BoltzTraP2)
| State | Share that it stands for at 300 K | k-points | Valence top (eV) | Conduction bottom (eV) | Gap (eV) | Fit's miss at held-out points (meV) |
| --- | --- | --- | --- | --- | --- | --- |
| S56 | 1.00 | 40 | 2.993 | 3.262 | 0.269 | 0.1 |

Spins
No Hubbard term is added. No atom of the relaxed cell has over 0.4 μB. This run started from those small moments, and the cell ended with 1.0 μB. That state is kept at every temperature. That parts the two spins' edges by 1078 meV for holes and over 1.2 eV for electrons. Once heat disorders the moments both spins would count alike, which can double a band's effective density of states and add up to (k/e) ln 2 to the size of its Seebeck coefficient.

Effective masses at 300 K and a net doping of 10¹⁷ per cm³, in mₑ (BoltzTraP2; the conductivity mass is the harmonic mean of three perpendicular axes; k and [u v w], a lattice direction within 8°, refer to the cell that was run, which may be oblique and unlike the conventional one, and directions in round brackets are Cartesian in its frame; ± is the largest change with a tenth of the k-points left out)
| State | Carriers | Edge at k | Valleys there, with spin | Band's width (eV) | Conductivity mass | Lightest | Heaviest | Density-of-states mass |
| --- | --- | --- | --- | --- | --- | --- | --- | --- |
| S56 | holes | (0.5, 0.5, 0) | 1 | 0.24 | 4.62 ± 0.01 | 1.8 along [0 1 0] | over 30 along [0 0 1] | 2.2 |
| S56 | electrons | (0, 0, 0) | 1 | 0.26 | 3.77 ± 0.02 | 1.6 along [0 1 0] | over 30 along [0 0 1] | 1.7 |

The undoped crystal, with the gap for atoms at rest as these bands have it
| State | T (K) | Gap (eV) | N_c (per cm³) | N_v (per cm³) | Carriers of each kind (per cm³) |
| --- | --- | --- | --- | --- | --- |
| S56 | 300 | 0.27 | 5.5×10¹⁹ | 8.0×10¹⁹ | 3.6×10¹⁷ |
| S56 | 600 | 0.27 | 1.3×10²⁰ | 1.7×10²⁰ | 1.1×10¹⁹ |
| S56 | 900 | 0.27 | 2.0×10²⁰ | 2.5×10²⁰ | 3.9×10¹⁹ |

No mobility from the Boltzmann equation
For holes and electrons: Moments that heat has disordered would scatter the carriers and change their bands, which this calculation leaves out.

Wall time and hardware
VASP, r²SCAN, the density and the bands at 40 k-points, with their fit; 46 atoms; 3800 s on 60 CPUs (AMD EPYC)
BoltzTraP2, four fits of the bands with their transport sums; 46 atoms; 3 s on 4 CPUs (Intel Xeon)
BoltzTraP2, one fit with the sums for the Hall factor; 46 atoms; 1 s on 16 CPUs (AMD EPYC)
